# Phonons of GdScBr6 in DFT: GdHoScSnBr11

Calculated with VASP (r²SCAN+rVV10) and phonopy.

## The displacements

| Run | Atom | Displacement (Å) | Energy above the undisplaced cell (meV) | Restoring force over displacement (eV/Å²) | Electronic steps |
| --- | --- | --- | --- | --- | --- |
| 1 | Sc 1 | 0.0111 0.0115 −0.0121 | 1.57 | 8.275 | 24 |
| 2 | Sc 1 | −0.0136 0.0101 −0.0107 | 1.56 | 8.136 | 24 |
| 3 | Br 5 | 0.0111 0.0115 −0.0121 | 0.89 | 4.237 | 24 |
| 4 | Br 5 | 0.0111 −0.0115 −0.0121 | 0.87 | 5.769 | 24 |
| 5 | Br 5 | −0.0136 0.0101 −0.0107 | 0.62 | 1.671 | 24 |
| 6 | Br 9 | 0.0111 0.0115 −0.0121 | 1.03 | 5.693 | 24 |
| 7 | Br 9 | 0.0111 −0.0115 −0.0121 | 0.91 | 4.412 | 24 |
| 8 | Br 9 | −0.0136 0.0101 −0.0107 | 0.99 | 5.132 | 24 |
| 9 | Br 13 | 0.0111 0.0115 −0.0121 | 0.34 | 2.782 | 24 |
| 10 | Br 13 | 0.0111 −0.0115 −0.0121 | 0.31 | 2.556 | 24 |
| 11 | Br 13 | −0.0136 0.0101 −0.0107 | 0.77 | 5.727 | 24 |
| 12 | Gd 29 | 0.0111 0.0115 −0.0121 | 1.69 | 8.377 | 24 |
| 13 | Gd 29 | −0.0136 0.0101 −0.0107 | 1.76 | 8.686 | 24 |
| 14 | Sc 1 | −0.0111 −0.0115 0.0121 | 1.85 | 8.307 | 24 |
| 15 | Sc 1 | 0.0136 −0.0101 0.0107 | 1.80 | 8.165 | 24 |
| 16 | Br 5 | −0.0111 −0.0115 0.0121 | 0.88 | 4.052 | 24 |
| 17 | Br 5 | −0.0111 0.0115 0.0121 | 1.50 | 5.519 | 24 |
| 18 | Br 5 | 0.0136 −0.0101 0.0107 | 0.17 | 1.693 | 24 |
| 19 | Br 9 | −0.0111 −0.0115 0.0121 | 1.30 | 5.431 | 24 |
| 20 | Br 9 | −0.0111 0.0115 0.0121 | 0.92 | 4.212 | 24 |
| 21 | Br 9 | 0.0136 −0.0101 0.0107 | 1.11 | 4.820 | 24 |
| 22 | Br 13 | −0.0111 −0.0115 0.0121 | 0.87 | 2.759 | 24 |
| 23 | Br 13 | −0.0111 0.0115 0.0121 | 0.81 | 2.486 | 24 |
| 24 | Br 13 | 0.0136 −0.0101 0.0107 | 1.56 | 5.439 | 24 |
| 25 | Gd 29 | −0.0111 −0.0115 0.0121 | 1.74 | 8.341 | 25 |
| 26 | Gd 29 | 0.0136 −0.0101 0.0107 | 1.80 | 8.683 | 25 |

## The run that the report quotes

```
DAV:  19    -0.593533973492E+03   -0.26655E-04   -0.47158E-04  1568   0.118E-01    0.206E-01
DAV:  20    -0.593533988798E+03   -0.15307E-04   -0.19508E-04  1568   0.849E-02    0.179E-01
DAV:  21    -0.593533996973E+03   -0.81748E-05   -0.87885E-05  1568   0.514E-02    0.122E-01
DAV:  22    -0.593534001061E+03   -0.40880E-05   -0.37443E-05  1400   0.354E-02    0.265E-02
DAV:  23    -0.593534003555E+03   -0.24936E-05   -0.17308E-05  1152   0.232E-02    0.114E-02
DAV:  24    -0.593534004609E+03   -0.10542E-05   -0.73181E-06   944   0.155E-02    0.918E-03
DAV:  25    -0.593534004682E+03   -0.73582E-07   -0.29589E-06   776   0.116E-02
   1 F= -.59353400E+03 E0= -.59353400E+03  d E =-.194968E-12  mag=    28.0000
```

```
  FREE ENERGIE OF THE ION-ELECTRON SYSTEM (eV)
  ---------------------------------------------------
  free  energy   TOTEN  =      -593.53400468 eV

  energy  without entropy=     -593.53400468  energy(sigma->0) =     -593.53400468
 POSITION                                       TOTAL-FORCE (eV/Angst)
 -----------------------------------------------------------------------------------
      1.16157      3.99756    -12.62759        -0.017584     -0.010643     -0.025737
     -1.15023      3.99756     -6.31634         0.009052      0.022051     -0.000518
      2.31180     -1.99442     -6.31125         0.003321      0.013364      0.004816
      5.77384      3.99756     -6.30617         0.035046      0.000924     -0.013756
     -3.31629      3.96627     -4.79058         0.017888     -0.001424      0.008454
      5.91958      3.96627    -11.09166         0.008273     -0.014566     -0.005249
      3.60778      3.96627     -4.78041         0.003510     -0.014687     -0.002215
     -1.00449      3.96627    -11.10183         0.013687     -0.010276     -0.002392
      2.26762      2.14659    -11.07393         0.001022      0.007972     -0.003292
     -0.04418      2.14659     -4.76267        -0.001188      0.005526     -0.003791
      9.19169      2.14659    -11.06376         0.002273      0.006498     -0.005605
     -1.19441      8.13857    -11.07901         0.019252      0.001179     -0.011222
     -1.28317     -0.11070    -11.05445        -0.007956      0.006433     -0.025262
      2.17886      5.88128    -11.04936         0.027169     -0.039853      0.022974
      5.64090     -0.11070    -11.04428        -0.008301     -0.000729     -0.028744
      3.32910     -0.11070     -4.73302        -0.008412      0.001013     -0.029761
      1.29451     -0.11070     -7.88948         0.005332      0.000543      0.026691
      4.75654      5.88128     -7.88440         0.004200      0.006820      0.025854
      0.14427      5.88128    -14.20582         0.018284      0.004458      0.044492
     -2.16753      5.88128     -7.89457         0.007649     -0.001003      0.029554
     -2.25629      2.14659     -7.87000         0.011150      0.002846     -0.003830
      6.97958      2.14659    -14.17109        -0.002776      0.004162      0.003218
      4.66778      2.14659     -7.85983        -0.008102      0.003218      0.004517
      0.05551      2.14659    -14.18126         0.001137      0.009092      0.007335
      3.32762      3.96627    -14.15335        -0.011187     -0.011823      0.006717
      1.01582      3.96627     -7.84210        -0.012342     -0.012121      0.003166
      4.47786     -2.02571     -7.83701        -0.009853     -0.012866      0.003439
     -5.90825      3.96627     -7.85227         0.010544     -0.060874      0.049889
      1.17516      7.97309    -12.61694        -0.123956      0.095452     -0.079822
      4.62360      1.99120    -12.62251         0.003299      0.002773     -0.000361
      2.31180      1.99120     -6.31125         0.011178      0.000898      0.001293
      5.77384     -4.00079     -6.30617        -0.001612     -0.004359     -0.000855
 -----------------------------------------------------------------------------------
    total drift:                               -0.000035     -0.003351     -0.002187
```

## Frequencies at the wave vectors that the supercell holds, in THz

(0.500, 0.500, 0.500): 0.74 0.84 1.34 1.47 1.64 1.73 2.01 2.05 2.11 2.19 2.78 3.08 3.78 3.81 4.30 4.34 4.58 4.85 4.92 5.06 5.27 7.34 7.58 7.60

(0.250, 0.250, 0.250): 0.94 1.02 1.17 1.35 1.48 1.69 1.90 2.04 2.13 2.39 2.96 3.07 3.72 3.81 4.15 4.30 4.58 4.83 4.91 4.97 5.34 7.47 7.65 7.88

Further known sources of error: the form of the fit or interpolation.
